# A search for the voltage window for S42: TbPrHf2F14

Its self-consistent runs, the preliminary ones and those for corrections included. Energies and band edges depend on the cutoff and k-points, and different programs and functionals share no zero
| Program | Functional | Cutoff (eV) | Cell | Å³/atom | k-points | Energy (eV) | Pressure (GPa) | Largest force (eV/Å) |
| --- | --- | --- | --- | --- | --- | --- | --- | --- |
| VASP | r2scan+rvv10 (spin) | 500 | Hf4F16 | 11.810 | 11 | −317.80547 |  | 0.0531 |
| VASP | r2scan+rvv10 | 600 | Hf4F16 | 11.557 | 6 | −317.78260 | 0.009 | 0.0222 |
| VASP | r2scan+rvv10 | 600 | Hf4F16 | 11.557 | 32 | −317.78367 | 0.046 | 0.0213 |
| VASP | r2scan+rvv10 (spin) | 500 | Hf6F24 | 12.062 | 8 | −476.41559 |  | 0.1046 |
| VASP | r2scan+rvv10 | 600 | Hf6F24 | 11.857 | 6 | −476.40001 | 0.163 | 0.0254 |
| VASP | r2scan+rvv10 | 600 | Hf6F24 | 11.857 | 21 | −476.40093 | 0.190 | 0.0243 |
| VASP | r2scan+rvv10 (spin) | 500 | Li2Hf1F6 | 10.861 | 13 | −106.28538 |  | 0.0320 |
| VASP | r2scan+rvv10 | 600 | Li2Hf1F6 | 10.645 | 13 | −106.28367 | 0.026 | 0.0307 |
| VASP | r2scan+rvv10 | 600 | Li2Hf1F6 | 10.645 | 37 | −106.28376 | −0.180 | 0.0306 |
| VASP | r2scan+rvv10 (spin) | 500 | Hf8F32 | 11.915 | 6 | −635.57654 |  | 0.0982 |
| VASP | r2scan+rvv10 | 600 | Hf8F32 | 11.664 | 4 | −635.54712 | 0.130 | 0.0127 |
| VASP | r2scan+rvv10 | 600 | Hf8F32 | 11.664 | 12 | −635.54594 | 0.143 | 0.0129 |
| VASP | r2scan+rvv10 (spin) | 500 | Li16Hf4F32 | 9.867 | 6 | −531.79842 |  | 0.1417 |
| VASP | r2scan+rvv10 | 600 | Li16Hf4F32 | 9.624 | 6 | −531.84145 | 0.037 | 0.0309 |
| VASP | r2scan+rvv10 | 600 | Li16Hf4F32 | 9.624 | 16 | −531.84166 | −0.149 | 0.0309 |
| VASP | r2scan+rvv10 (spin, 4f in the core) | 500 | Tb2Hf4F22 | 14.385 | 6 | −432.33877 |  | 0.2255 |
| VASP | r2scan+rvv10 (4f in the core) | 600 | Tb2Hf4F22 | 14.271 | 5 | −432.28641 | −0.023 | 0.0193 |
| VASP | r2scan+rvv10 (4f in the core) | 600 | Tb2Hf4F22 | 14.271 | 12 | −432.28862 | −0.016 | 0.0193 |
